# An interface by DFT for Li: Li20Zr2Ti

Its self-consistent runs, the preliminary ones and those for corrections included. Energies and band edges depend on the cutoff and k-points, and different programs and functionals share no zero. A gap that is reported also takes in k-points off these meshes
| Program | Functional | Cutoff (eV) | Cell | Å³/atom | k-points | Energy (eV) | Band edges on its mesh (eV) | Pressure (GPa) | Largest force (eV/Å) |
| --- | --- | --- | --- | --- | --- | --- | --- | --- | --- |
| Our DFT code | r2scan | 500 | Li3 | 20.829 | 21 | −615.39797 |  | 0.060 | 0.0170 |
| Our DFT code | r2scan | 500 | Li3 | 20.981 | 80 | −615.40224 |  | 0.000 | 0.0000 |
| Our DFT code | r2scan | 500 | Li3 | 20.986 | 385 | −615.40530 |  | −0.001 | 0.0000 |
| Our DFT code | r2scan | 500 | Mg1O1 | 9.327 | 29 | −2498.33476 | 7.7363 13.3802 | −0.655 | 0.0000 |
| Our DFT code | r2scan | 500 | Mg1O1 | 9.291 | 29 | −2498.33492 | 7.7849 13.4689 | −0.001 | 0.0000 |
| Our DFT code | r2scan | 500 | Mg1O1 | 9.291 | 73 | −2498.33494 | 7.7849 13.4689 | −0.001 | 0.0000 |
| Our DFT code | r2scan | 500 | O5Mg5 | 20.090 | 10 | −12490.46649 | 0.6783 4.9643 | −2.066 | 0.0069 |
| Our DFT code | r2scan | 500 | O5Mg5 | 20.090 | 10 | −12490.46708 | 0.6779 4.9726 | −2.065 | 0.0068 |
| Our DFT code | r2scan | 500 | Mg1O1 | 9.291 | 172 | −2498.33492 | 7.7849 13.4689 | −0.002 | 0.0000 |
| Our DFT code | r2scan | 500 | Li15 | 42.035 | 21 | −3075.38915 |  | 0.067 | 0.0012 |
| Our DFT code | r2scan | 500 | Li15 | 42.035 | 40 | −3075.39618 |  | 0.070 | 0.0073 |
| Our DFT code | r2scan | 500 | Li3 | 20.986 | 1702 | −615.40610 |  | −0.004 | 0.0006 |
| Our DFT code | r2scan | 500 | Li15 | 42.970 | 21 | −3075.34868 |  | −0.025 | 0.0048 |
| Our DFT code | r2scan | 500 | O15Mg15Li15 | 19.872 | 22 | −40548.13294 |  | −0.638 | 0.0225 |
| Our DFT code | r2scan | 500 | O15Mg15Li15 | 19.872 | 50 | −40548.15603 |  | −0.639 | 0.0222 |
| Our DFT code | r2scan | 500 | O15Mg15 | 29.809 | 36 | −37471.40170 | −1.3167 2.9780 | −1.392 | 0.0068 |
| Our DFT code | r2scan | 500 | Li15 | 59.617 | 36 | −3075.33137 |  | −0.018 | 0.0143 |
| Our DFT code | r2scan | 500 | Li15 | 59.617 | 22 | −3075.29255 |  | 0.147 | 0.0041 |
| Our DFT code | r2scan | 500 | Li15 | 59.617 | 18 | −3075.29637 |  | −0.018 | 0.0175 |
